# Phonons of S504 in DFT: Al5Bi2Cl21

Calculated with VASP (r²SCAN+rVV10) and phonopy.

## The displacements

| Run | Atom | Displacement (Å) | Energy above the undisplaced cell (meV) | Restoring force over displacement (eV/Å²) | Electronic steps |
| --- | --- | --- | --- | --- | --- |
| 1 | Al 1 | 0.0072 −0.0187 −0.0000 | 2.89 | 15.041 | 13 |
| 2 | Al 1 | 0.0148 0.0135 −0.0000 | 3.36 | 16.866 | 13 |
| 3 | Al 1 | 0.0043 0.0027 0.0193 | 3.37 | 16.122 | 13 |
| 4 | Al 3 | 0.0072 −0.0187 −0.0000 | 4.36 | 22.020 | 13 |
| 5 | Al 3 | 0.0148 0.0135 −0.0000 | 2.33 | 11.291 | 13 |
| 6 | Al 3 | 0.0043 0.0027 0.0193 | 3.23 | 15.861 | 13 |
| 7 | Al 5 | 0.0072 −0.0187 −0.0000 | 3.89 | 19.108 | 13 |
| 8 | Al 5 | 0.0148 0.0135 −0.0000 | 2.48 | 12.443 | 13 |
| 9 | Al 5 | 0.0043 0.0027 0.0193 | 3.85 | 19.033 | 13 |
| 10 | Al 7 | 0.0072 −0.0187 −0.0000 | 2.80 | 13.693 | 13 |
| 11 | Al 7 | 0.0148 0.0135 −0.0000 | 1.55 | 8.005 | 13 |
| 12 | Al 7 | 0.0043 0.0027 0.0193 | 3.45 | 16.867 | 13 |
| 13 | Al 9 | 0.0072 −0.0187 −0.0000 | 3.05 | 15.144 | 13 |
| 14 | Al 9 | 0.0148 0.0135 −0.0000 | 3.39 | 16.529 | 13 |
| 15 | Al 9 | 0.0043 0.0027 0.0193 | 2.85 | 15.004 | 13 |
| 16 | Cl 11 | 0.0072 −0.0187 −0.0000 | 0.41 | 1.808 | 13 |
| 17 | Cl 11 | 0.0148 0.0135 −0.0000 | 2.32 | 9.947 | 13 |
| 18 | Cl 11 | 0.0043 0.0027 0.0193 | 0.76 | 3.931 | 13 |
| 19 | Cl 13 | 0.0072 −0.0187 −0.0000 | 1.37 | 6.926 | 13 |
| 20 | Cl 13 | 0.0148 0.0135 −0.0000 | 1.13 | 5.080 | 13 |
| 21 | Cl 13 | 0.0043 0.0027 0.0193 | 1.59 | 7.343 | 13 |
| 22 | Cl 15 | 0.0072 −0.0187 −0.0000 | 0.21 | 1.370 | 13 |
| 23 | Cl 15 | 0.0148 0.0135 −0.0000 | 1.45 | 8.862 | 13 |
| 24 | Cl 15 | 0.0043 0.0027 0.0193 | 1.21 | 4.536 | 13 |
| 25 | Cl 17 | 0.0072 −0.0187 −0.0000 | 1.30 | 7.043 | 13 |
| 26 | Cl 17 | 0.0148 0.0135 −0.0000 | 0.83 | 4.393 | 13 |
| 27 | Cl 17 | 0.0043 0.0027 0.0193 | 0.93 | 5.314 | 13 |
| 28 | Cl 19 | 0.0072 −0.0187 −0.0000 | 0.55 | 3.222 | 13 |
| 29 | Cl 19 | 0.0148 0.0135 −0.0000 | 1.94 | 9.502 | 13 |
| 30 | Cl 19 | 0.0043 0.0027 0.0193 | 2.04 | 11.431 | 13 |
| 31 | Cl 21 | 0.0072 −0.0187 −0.0000 | 1.72 | 10.024 | 13 |
| 32 | Cl 21 | 0.0148 0.0135 −0.0000 | 1.84 | 7.109 | 13 |
| 33 | Cl 21 | 0.0043 0.0027 0.0193 | 0.60 | 2.389 | 13 |
| 34 | Cl 23 | 0.0072 −0.0187 −0.0000 | 0.32 | 1.579 | 13 |
| 35 | Cl 23 | 0.0148 0.0135 −0.0000 | 1.29 | 6.421 | 13 |
| 36 | Cl 23 | 0.0043 0.0027 0.0193 | 2.63 | 12.537 | 13 |
| 37 | Cl 25 | 0.0072 −0.0187 −0.0000 | 0.69 | 3.202 | 13 |
| 38 | Cl 25 | 0.0148 0.0135 −0.0000 | 0.11 | 2.672 | 13 |
| 39 | Cl 25 | 0.0043 0.0027 0.0193 | 2.28 | 12.682 | 13 |
| 40 | Cl 27 | 0.0072 −0.0187 −0.0000 | 2.01 | 8.653 | 13 |
| 41 | Cl 27 | 0.0148 0.0135 −0.0000 | 1.22 | 7.830 | 13 |
| 42 | Cl 27 | 0.0043 0.0027 0.0193 | 0.33 | 2.553 | 13 |
| 43 | Cl 29 | 0.0072 −0.0187 −0.0000 | 1.81 | 7.499 | 13 |
| 44 | Cl 29 | 0.0148 0.0135 −0.0000 | 0.60 | 3.296 | 13 |
| 45 | Cl 29 | 0.0043 0.0027 0.0193 | 1.29 | 7.203 | 13 |
| 46 | Cl 31 | 0.0072 −0.0187 −0.0000 | 1.31 | 4.542 | 13 |
| 47 | Cl 31 | 0.0148 0.0135 −0.0000 | 1.13 | 3.228 | 13 |
| 48 | Cl 31 | 0.0043 0.0027 0.0193 | 0.71 | 5.587 | 13 |
| 49 | Cl 33 | 0.0072 −0.0187 −0.0000 | 0.53 | 2.377 | 13 |
| 50 | Cl 33 | 0.0148 0.0135 −0.0000 | 0.85 | 4.860 | 13 |
| 51 | Cl 33 | 0.0043 0.0027 0.0193 | 0.91 | 4.510 | 13 |
| 52 | Cl 35 | 0.0072 −0.0187 −0.0000 | 1.45 | 7.002 | 13 |
| 53 | Cl 35 | 0.0148 0.0135 −0.0000 | 1.21 | 3.816 | 13 |
| 54 | Cl 35 | 0.0043 0.0027 0.0193 | 0.78 | 4.486 | 13 |
| 55 | Cl 37 | 0.0072 −0.0187 −0.0000 | 1.49 | 7.372 | 13 |
| 56 | Cl 37 | 0.0148 0.0135 −0.0000 | 0.35 | 3.313 | 13 |
| 57 | Cl 37 | 0.0043 0.0027 0.0193 | 1.07 | 5.588 | 13 |
| 58 | Cl 39 | 0.0072 −0.0187 −0.0000 | 1.44 | 7.633 | 13 |
| 59 | Cl 39 | 0.0148 0.0135 −0.0000 | 1.71 | 8.759 | 13 |
| 60 | Cl 39 | 0.0043 0.0027 0.0193 | 0.58 | 2.979 | 13 |
| 61 | Cl 41 | 0.0072 −0.0187 −0.0000 | 0.64 | 5.205 | 13 |
| 62 | Cl 41 | 0.0148 0.0135 −0.0000 | 0.11 | 3.254 | 13 |
| 63 | Cl 41 | 0.0043 0.0027 0.0193 | 1.64 | 5.825 | 13 |
| 64 | Cl 43 | 0.0072 −0.0187 −0.0000 | 3.13 | 14.452 | 13 |
| 65 | Cl 43 | 0.0148 0.0135 −0.0000 | 0.49 | 2.486 | 13 |
| 66 | Cl 43 | 0.0043 0.0027 0.0193 | 0.52 | 2.517 | 13 |
| 67 | Cl 45 | 0.0072 −0.0187 −0.0000 | 0.48 | 2.562 | 13 |
| 68 | Cl 45 | 0.0148 0.0135 −0.0000 | 1.11 | 5.996 | 13 |
| 69 | Cl 45 | 0.0043 0.0027 0.0193 | 2.36 | 11.329 | 13 |
| 70 | Cl 47 | 0.0072 −0.0187 −0.0000 | 0.55 | 3.128 | 13 |
| 71 | Cl 47 | 0.0148 0.0135 −0.0000 | 0.78 | 2.441 | 13 |
| 72 | Cl 47 | 0.0043 0.0027 0.0193 | 2.69 | 12.383 | 13 |
| 73 | Cl 49 | 0.0072 −0.0187 −0.0000 | 2.50 | 14.012 | 13 |
| 74 | Cl 49 | 0.0148 0.0135 −0.0000 | 0.36 | 1.638 | 13 |
| 75 | Cl 49 | 0.0043 0.0027 0.0193 | 0.61 | 3.170 | 13 |
| 76 | Cl 51 | 0.0072 −0.0187 −0.0000 | 0.44 | 2.404 | 13 |
| 77 | Cl 51 | 0.0148 0.0135 −0.0000 | 1.07 | 4.820 | 13 |
| 78 | Cl 51 | 0.0043 0.0027 0.0193 | 0.99 | 4.659 | 13 |
| 79 | Bi 53 | 0.0072 −0.0187 −0.0000 | 1.45 | 7.422 | 13 |
| 80 | Bi 53 | 0.0148 0.0135 −0.0000 | 1.72 | 7.878 | 13 |
| 81 | Bi 53 | 0.0043 0.0027 0.0193 | 1.72 | 6.676 | 13 |
| 82 | Bi 55 | 0.0072 −0.0187 −0.0000 | 1.58 | 7.538 | 13 |
| 83 | Bi 55 | 0.0148 0.0135 −0.0000 | 1.41 | 8.051 | 12 |
| 84 | Bi 55 | 0.0043 0.0027 0.0193 | 0.84 | 6.733 | 13 |
| 85 | Al 1 | −0.0072 0.0187 0.0000 | 3.06 | 14.736 | 13 |
| 86 | Al 1 | −0.0148 −0.0135 0.0000 | 3.37 | 16.798 | 13 |
| 87 | Al 1 | −0.0043 −0.0027 −0.0193 | 2.85 | 14.988 | 13 |
| 88 | Al 3 | −0.0072 0.0187 0.0000 | 4.24 | 20.991 | 13 |
| 89 | Al 3 | −0.0148 −0.0135 0.0000 | 2.05 | 10.598 | 13 |
| 90 | Al 3 | −0.0043 −0.0027 −0.0193 | 2.93 | 14.933 | 13 |
| 91 | Al 5 | −0.0072 0.0187 0.0000 | 3.90 | 19.837 | 13 |
| 92 | Al 5 | −0.0148 −0.0135 0.0000 | 2.59 | 12.909 | 13 |
| 93 | Al 5 | −0.0043 −0.0027 −0.0193 | 3.62 | 18.318 | 13 |
| 94 | Al 7 | −0.0072 0.0187 0.0000 | 2.73 | 13.969 | 13 |
| 95 | Al 7 | −0.0148 −0.0135 0.0000 | 1.69 | 8.188 | 13 |
| 96 | Al 7 | −0.0043 −0.0027 −0.0193 | 3.41 | 17.471 | 13 |
| 97 | Al 9 | −0.0072 0.0187 0.0000 | 3.09 | 15.589 | 13 |
| 98 | Al 9 | −0.0148 −0.0135 0.0000 | 3.23 | 16.531 | 13 |
| 99 | Al 9 | −0.0043 −0.0027 −0.0193 | 3.35 | 16.039 | 13 |
| 100 | Cl 11 | −0.0072 0.0187 0.0000 | 0.31 | 1.785 | 13 |
| 101 | Cl 11 | −0.0148 −0.0135 0.0000 | 1.75 | 10.353 | 13 |
| 102 | Cl 11 | −0.0043 −0.0027 −0.0193 | 0.83 | 3.996 | 13 |
| 103 | Cl 13 | −0.0072 0.0187 0.0000 | 1.43 | 7.117 | 13 |
| 104 | Cl 13 | −0.0148 −0.0135 0.0000 | 0.95 | 5.349 | 13 |
| 105 | Cl 13 | −0.0043 −0.0027 −0.0193 | 1.31 | 7.167 | 13 |
| 106 | Cl 15 | −0.0072 0.0187 0.0000 | 0.33 | 1.341 | 13 |
| 107 | Cl 15 | −0.0148 −0.0135 0.0000 | 2.04 | 8.544 | 13 |
| 108 | Cl 15 | −0.0043 −0.0027 −0.0193 | 0.62 | 4.585 | 13 |
| 109 | Cl 17 | −0.0072 0.0187 0.0000 | 1.48 | 6.830 | 13 |
| 110 | Cl 17 | −0.0148 −0.0135 0.0000 | 0.92 | 4.385 | 13 |
| 111 | Cl 17 | −0.0043 −0.0027 −0.0193 | 1.20 | 5.296 | 13 |
| 112 | Cl 19 | −0.0072 0.0187 0.0000 | 0.74 | 3.221 | 13 |
| 113 | Cl 19 | −0.0148 −0.0135 0.0000 | 1.94 | 9.973 | 13 |
| 114 | Cl 19 | −0.0043 −0.0027 −0.0193 | 2.36 | 10.619 | 13 |
| 115 | Cl 21 | −0.0072 0.0187 0.0000 | 2.14 | 9.326 | 13 |
| 116 | Cl 21 | −0.0148 −0.0135 0.0000 | 1.06 | 7.424 | 13 |
| 117 | Cl 21 | −0.0043 −0.0027 −0.0193 | 0.34 | 2.352 | 13 |
| 118 | Cl 23 | −0.0072 0.0187 0.0000 | 0.30 | 1.571 | 13 |
| 119 | Cl 23 | −0.0148 −0.0135 0.0000 | 1.32 | 6.605 | 13 |
| 120 | Cl 23 | −0.0043 −0.0027 −0.0193 | 2.57 | 13.411 | 13 |
| 121 | Cl 25 | −0.0072 0.0187 0.0000 | 0.57 | 3.070 | 13 |
| 122 | Cl 25 | −0.0148 −0.0135 0.0000 | 0.97 | 2.739 | 13 |
| 123 | Cl 25 | −0.0043 −0.0027 −0.0193 | 2.59 | 11.708 | 13 |
| 124 | Cl 27 | −0.0072 0.0187 0.0000 | 1.57 | 9.290 | 13 |
| 125 | Cl 27 | −0.0148 −0.0135 0.0000 | 1.85 | 7.538 | 13 |
| 126 | Cl 27 | −0.0043 −0.0027 −0.0193 | 0.70 | 2.616 | 13 |
| 127 | Cl 29 | −0.0072 0.0187 0.0000 | 1.24 | 7.709 | 13 |
| 128 | Cl 29 | −0.0148 −0.0135 0.0000 | 0.71 | 3.295 | 13 |
| 129 | Cl 29 | −0.0043 −0.0027 −0.0193 | 1.64 | 7.404 | 13 |
| 130 | Cl 31 | −0.0072 0.0187 0.0000 | 0.55 | 4.729 | 13 |
| 131 | Cl 31 | −0.0148 −0.0135 0.0000 | 0.15 | 3.232 | 13 |
| 132 | Cl 31 | −0.0043 −0.0027 −0.0193 | 1.49 | 5.443 | 13 |
| 133 | Cl 33 | −0.0072 0.0187 0.0000 | 0.42 | 2.383 | 13 |
| 134 | Cl 33 | −0.0148 −0.0135 0.0000 | 1.13 | 5.034 | 13 |
| 135 | Cl 33 | −0.0043 −0.0027 −0.0193 | 0.87 | 4.402 | 13 |
| 136 | Cl 35 | −0.0072 0.0187 0.0000 | 1.40 | 7.235 | 13 |
| 137 | Cl 35 | −0.0148 −0.0135 0.0000 | 0.30 | 3.770 | 13 |
| 138 | Cl 35 | −0.0043 −0.0027 −0.0193 | 1.03 | 4.568 | 13 |
| 139 | Cl 37 | −0.0072 0.0187 0.0000 | 1.40 | 7.066 | 13 |
| 140 | Cl 37 | −0.0148 −0.0135 0.0000 | 0.99 | 3.363 | 13 |
| 141 | Cl 37 | −0.0043 −0.0027 −0.0193 | 1.15 | 5.484 | 13 |
| 142 | Cl 39 | −0.0072 0.0187 0.0000 | 1.54 | 7.273 | 13 |
| 143 | Cl 39 | −0.0148 −0.0135 0.0000 | 1.68 | 8.230 | 13 |
| 144 | Cl 39 | −0.0043 −0.0027 −0.0193 | 0.61 | 2.962 | 13 |
| 145 | Cl 41 | −0.0072 0.0187 0.0000 | 1.41 | 5.074 | 13 |
| 146 | Cl 41 | −0.0148 −0.0135 0.0000 | 1.19 | 3.223 | 13 |
| 147 | Cl 41 | −0.0043 −0.0027 −0.0193 | 0.71 | 5.953 | 13 |
| 148 | Cl 43 | −0.0072 0.0187 0.0000 | 2.88 | 15.600 | 13 |
| 149 | Cl 43 | −0.0148 −0.0135 0.0000 | 0.52 | 2.546 | 13 |
| 150 | Cl 43 | −0.0043 −0.0027 −0.0193 | 0.50 | 2.582 | 13 |
| 151 | Cl 45 | −0.0072 0.0187 0.0000 | 0.55 | 2.593 | 13 |
| 152 | Cl 45 | −0.0148 −0.0135 0.0000 | 1.21 | 5.651 | 13 |
| 153 | Cl 45 | −0.0043 −0.0027 −0.0193 | 2.34 | 12.225 | 13 |
| 154 | Cl 47 | −0.0072 0.0187 0.0000 | 0.71 | 3.211 | 13 |
| 155 | Cl 47 | −0.0148 −0.0135 0.0000 | 0.19 | 2.404 | 13 |
| 156 | Cl 47 | −0.0043 −0.0027 −0.0193 | 2.46 | 13.410 | 13 |
| 157 | Cl 49 | −0.0072 0.0187 0.0000 | 2.92 | 13.058 | 13 |
| 158 | Cl 49 | −0.0148 −0.0135 0.0000 | 0.29 | 1.603 | 13 |
| 159 | Cl 49 | −0.0043 −0.0027 −0.0193 | 0.67 | 3.210 | 13 |
| 160 | Cl 51 | −0.0072 0.0187 0.0000 | 0.51 | 2.387 | 13 |
| 161 | Cl 51 | −0.0148 −0.0135 0.0000 | 0.82 | 4.674 | 13 |
| 162 | Cl 51 | −0.0043 −0.0027 −0.0193 | 0.88 | 4.738 | 13 |
| 163 | Bi 53 | −0.0072 0.0187 0.0000 | 1.50 | 7.336 | 13 |
| 164 | Bi 53 | −0.0148 −0.0135 0.0000 | 1.46 | 8.093 | 13 |
| 165 | Bi 53 | −0.0043 −0.0027 −0.0193 | 0.92 | 6.584 | 13 |
| 166 | Bi 55 | −0.0072 0.0187 0.0000 | 1.46 | 7.710 | 12 |
| 167 | Bi 55 | −0.0148 −0.0135 0.0000 | 1.76 | 7.797 | 13 |
| 168 | Bi 55 | −0.0043 −0.0027 −0.0193 | 1.86 | 6.801 | 13 |

## The run that the report quotes

```
DAV:   7    -0.629471142264E+03   -0.15359E-04   -0.39555E-04   752   0.529E-02    0.638E-02
DAV:   8    -0.629471119952E+03    0.22312E-04   -0.10347E-04   608   0.250E-02    0.455E-02
DAV:   9    -0.629471110806E+03    0.91461E-05   -0.38859E-05   760   0.171E-02    0.240E-02
DAV:  10    -0.629471101147E+03    0.96587E-05   -0.94929E-06   568   0.149E-02    0.914E-03
DAV:  11    -0.629471098776E+03    0.23714E-05   -0.16991E-05   656   0.163E-02    0.907E-03
DAV:  12    -0.629471098925E+03   -0.14984E-06   -0.20977E-05   600   0.103E-02    0.780E-03
DAV:  13    -0.629471098275E+03    0.65045E-06   -0.17262E-06   352   0.500E-03
   1 F= -.62947110E+03 E0= -.62947110E+03  d E =-.108327E-76
```

```
  FREE ENERGIE OF THE ION-ELECTRON SYSTEM (eV)
  ---------------------------------------------------
  free  energy   TOTEN  =      -629.47109828 eV

  energy  without entropy=     -629.47109828  energy(sigma->0) =     -629.47109828
 POSITION                                       TOTAL-FORCE (eV/Angst)
 -----------------------------------------------------------------------------------
      8.57409     -1.30946      0.69581         0.004634     -0.004041     -0.012079
      1.86760     -1.29069      0.70576         0.004941     -0.003654     -0.010419
      8.03138      1.86739      7.87360        -0.259397      0.371400      0.037641
     14.73067      1.86727      7.86368        -0.002870     -0.000958     -0.004115
     10.26236      7.21403      9.94917         0.000494     -0.003834     -0.004431
      7.05807     -1.83939      9.94626        -0.003659     -0.009472      0.004816
      6.78967     -5.00387      9.39737         0.002554     -0.004262     -0.004193
      9.99397      4.04955      9.40029        -0.009299     -0.004205     -0.023883
      8.47807      6.89311      4.48115        -0.002734     -0.003964      0.010373
      5.27378     -2.16031      4.47824        -0.006636     -0.000976      0.009993
     13.07526      1.02902     12.60350        -0.016575     -0.003925      0.005792
      6.36877      1.04779     12.61345        -0.016500     -0.004044      0.005177
      7.97295     -3.12855      8.42600        -0.002407      0.001124     -0.006941
     11.17724      5.92487      8.42892        -0.003911      0.000547     -0.004631
     10.61585     -2.84105      5.90664         0.016083      0.004855     -0.018876
      3.90935     -2.82228      5.91659         0.017484      0.003274     -0.018959
      6.19943      2.54939      7.11216         0.155489     -0.069563      0.063359
     12.90592      2.53062      7.10221         0.004937     -0.003175      0.005291
      6.29116     -5.51586      7.28934         0.001908     -0.003251      0.011509
      9.49546      3.53755      7.29226        -0.015623     -0.040970      0.029242
     12.16539     -0.02421      4.55766        -0.011505     -0.015491     -0.001170
      5.45889     -0.00544      4.56761        -0.010333     -0.017037     -0.001223
      8.45353     -1.53140     11.46548         0.000140      0.001970     -0.005596
     11.65782      7.52201     11.46840         0.000686      0.001553     -0.002578
      8.07537      6.26933      2.43908         0.018834      0.010080      0.003828
      4.87108     -2.78409      2.43616         0.019046      0.009720      0.003755
      8.32364     -3.46738      0.54279         0.007224      0.015473      0.005595
      1.61714     -3.44860      0.55274         0.007188      0.014971      0.005657
      4.88489      3.31215     10.51043        -0.009420      0.014700      0.009260
     11.59138      3.29338     10.50048        -0.004718      0.012533      0.011464
      4.47269      2.06392      1.11277        -0.039023      0.006065      0.028441
     11.17919      2.04515      1.10282        -0.038573      0.005861      0.028378
      4.78375     -5.88794      0.80953         0.004334      0.004282     -0.002097
      7.98804      3.16547      0.81245         0.004942      0.004653     -0.001898
      7.19990     -3.13179      4.77623        -0.021789     -0.007296      0.013443
     10.40419      5.92163      4.77914        -0.023063     -0.007357      0.011868
      6.72845     -0.29021      0.17422         0.013737      0.007640     -0.001705
      9.93274      8.76321      0.17714         0.013187      0.007939     -0.002080
      8.76958      5.58197     10.51572         0.002777     -0.001150      0.002540
      5.56529     -3.47145     10.51280         0.003239     -0.000291      0.000559
      5.73545      3.58779      3.80757         0.040370     -0.005167     -0.034330
     12.44194      3.56901      3.79762         0.041356     -0.005258     -0.033325
      8.91277      0.10661      7.23403         0.117595     -0.237260     -0.085690
      2.20627      0.12538      7.24398        -0.006512      0.006706     -0.000790
      8.39241      2.36086      9.99837         0.005771     -0.018575     -0.021495
     15.09891      2.34209      9.98842         0.004435      0.000308     -0.003189
      8.80458     -0.68996      2.75101        -0.010774     -0.008185     -0.002745
      2.09809     -0.67118      2.76096        -0.011419     -0.007920     -0.003543
     12.60968     -0.28236      9.18965         0.006074     -0.008034      0.000204
      5.90318     -0.26359      9.19960         0.013509     -0.005225     -0.004177
      5.69524     -6.64234      4.15306        -0.004780     -0.003811     -0.002095
      8.89953      2.41108      4.15598        -0.005009     -0.003924     -0.002246
      6.91200     -4.98976      2.55473        -0.003932     -0.005787     -0.018101
     10.11629      4.06366      2.55765        -0.006114     -0.003545     -0.017530
      6.77147      1.54050      2.41248         0.005643      0.008541      0.024534
     13.47796      1.52173      2.40252         0.007965      0.007413      0.023415
 -----------------------------------------------------------------------------------
    total drift:                               -0.001626      0.000163      0.001012
```

## Frequencies at the wave vectors that the supercell holds, in THz

(0.500, 0.500, 0.000): 0.56 0.69 0.80 0.89 0.92 1.09 1.14 1.32 1.36 1.38 1.53 1.56 1.59 1.64 1.78 1.89 1.92 2.05 2.13 2.21 2.24 2.33 2.42 2.48 2.58 2.70 2.83 2.89 3.00 3.02 3.11 3.24 3.34 3.40 3.46 3.54 3.57 3.68 3.77 4.05 4.14 4.33 4.46 4.67 4.74 4.89 4.98 5.14 5.16 5.23 5.32 5.35 5.64 5.66 6.00 6.16 6.31 6.49 6.56 7.05 7.38 7.43 7.52 7.80 7.93 9.19 9.91 10.24 10.33 10.40 10.92 11.30 13.26 13.55 13.69 14.02 14.22 15.15 15.25 16.62 16.90 17.23 17.73 17.90

Further known sources of error: the phonons' missing dipole–dipole term.
